# Phonons of Cu in DFT: TaVCu18As3PO24

Calculated with VASP (r²SCAN+rVV10) and phonopy.

## The displacements

| Run | Atom | Displacement (Å) | Energy above the undisplaced cell (meV) | Restoring force over displacement (eV/Å²) | Electronic steps |
| --- | --- | --- | --- | --- | --- |
| 1 | Cu 1 | 0.0000 0.0141 0.0141 | 1.58 | 7.936 | 13 |
| 2 | Cu 1 | 0.0000 −0.0141 −0.0141 | 1.58 | 7.935 | 13 |

## The run that the report quotes

```
DAV:   7    -0.284762368332E+03   -0.50595E-04   -0.25356E-04 12124   0.151E-01    0.307E-01
DAV:   8    -0.284762402413E+03   -0.34081E-04   -0.25995E-04 11364   0.131E-01    0.179E-01
DAV:   9    -0.284762399841E+03    0.25720E-05   -0.14604E-04 11484   0.113E-01    0.107E-01
DAV:  10    -0.284762398201E+03    0.16405E-05   -0.59515E-05 11156   0.650E-02    0.612E-02
DAV:  11    -0.284762396003E+03    0.21975E-05   -0.24718E-05 13492   0.451E-02    0.223E-02
DAV:  12    -0.284762396094E+03   -0.90775E-07   -0.81115E-06 10308   0.241E-02    0.936E-03
DAV:  13    -0.284762395694E+03    0.39986E-06   -0.11533E-06  5356   0.103E-02
   1 F= -.28476240E+03 E0= -.28474187E+03  d E =-.410434E-01
```

```
  FREE ENERGIE OF THE ION-ELECTRON SYSTEM (eV)
  ---------------------------------------------------
  free  energy   TOTEN  =      -284.76239569 eV

  energy  without entropy=     -284.72135234  energy(sigma->0) =     -284.74187401
 POSITION                                       TOTAL-FORCE (eV/Angst)
 -----------------------------------------------------------------------------------
      0.00000      0.01414      0.01414         0.000000     -0.112228     -0.112228
      0.00000      1.78035      1.78035         0.000000      0.031153      0.031153
      0.00000      3.56071      3.56071         0.000000      0.027953      0.027953
      1.78035      0.00000      1.78035         0.016098     -0.001372      0.014127
      1.78035      1.78035      3.56071         0.000089      0.001539      0.001386
      1.78035      3.56071      5.34106        -0.015254      0.013506     -0.001137
      3.56071      0.00000      3.56071         0.015254     -0.001137      0.013506
      3.56071      1.78035      5.34106        -0.016098      0.014127     -0.001372
      3.56071      3.56071      7.12141        -0.000089      0.001386      0.001539
      1.78035      1.78035      0.00000         0.016098      0.014127     -0.001372
      1.78035      3.56071      1.78035         0.000089      0.001386      0.001539
      1.78035      5.34106      3.56071        -0.015254     -0.001137      0.013506
      3.56071      1.78035      1.78035         0.000863      0.000622      0.000622
      3.56071      3.56071      3.56071        -0.000990      0.000443      0.000443
      3.56071      5.34106      5.34106        -0.000137     -0.000726     -0.000726
      5.34106      1.78035      3.56071         0.000000     -0.001916     -0.001784
      5.34106      3.56071      5.34106         0.000000      0.000622     -0.000747
      5.34106      5.34106      7.12141         0.000000     -0.000713      0.000886
      3.56071      3.56071      0.00000         0.015254      0.013506     -0.001137
      3.56071      5.34106      1.78035        -0.016098     -0.001372      0.014127
      3.56071      7.12141      3.56071        -0.000089      0.001539      0.001386
      5.34106      3.56071      1.78035         0.000000     -0.001784     -0.001916
      5.34106      5.34106      3.56071         0.000000     -0.000747      0.000622
      5.34106      7.12141      5.34106        -0.000000      0.000886     -0.000713
      7.12141      3.56071      3.56071         0.000990      0.000443      0.000443
      7.12141      5.34106      5.34106         0.000137     -0.000726     -0.000726
      7.12141      7.12141      7.12141        -0.000863      0.000622      0.000622
 -----------------------------------------------------------------------------------
    total drift:                                0.000002     -0.000873     -0.000873
```

## Frequencies at the wave vectors that the supercell holds, in THz

(0.000, 0.000, 0.333): 3.16 3.16 7.04

(0.000, −0.333, 0.333): 4.60 6.66 6.73

(0.000, −0.333, −0.333): 4.79 4.79 6.98
